# A comparison of methods: Mn3VSb3O13

The nominal charges in Mn3VSb3O13 are Mn +2, V +5, Sb +5 and O -2.

VASP's OUTCAR for polymorph F3, relaxed in r2SCAN+D3(BJ)
  FREE ENERGIE OF THE ION-ELECTRON SYSTEM (eV)
  ---------------------------------------------------
  free  energy   TOTEN  =      -259.93602666 eV
  energy  without entropy=     -259.93602666  energy(sigma->0) =     -259.93602666
 Edisp (eV)   -2.13821
  in kB      -8.55201    -8.51659    -8.52645     0.01289    -0.00745    -0.05570
  external pressure =       -8.53 kB  Pullay stress =        0.00 kB
 VOLUME and BASIS-vectors are now :
 -----------------------------------------------------------------------------
  energy-cutoff  :      600.00
  volume of cell :      233.70
      direct lattice vectors                 reciprocal lattice vectors
     4.911079498 -0.001494973  0.000699452     0.203624387 -0.008955337 -0.041377685
     0.230067409  5.233608499 -0.000517065     0.000062895  0.191066709 -0.033226737
     1.917155346  1.580559782  9.092464681    -0.000015661  0.000011554  0.109982474
  length of vectors
     4.911079775  5.238662921  9.425845735     0.207978850  0.193934286  0.109982476

VASP's OUTCAR for polymorph F3, relaxed in r2SCAN+D4
  FREE ENERGIE OF THE ION-ELECTRON SYSTEM (eV)
  ---------------------------------------------------
  free  energy   TOTEN  =      -259.77246245 eV
  energy  without entropy=     -259.77246245  energy(sigma->0) =     -259.77246245
  Edisp (eV):   -1.97113
  in kB      -8.26178    -8.26566    -8.50508    -0.08824    -0.08665    -0.04140
  external pressure =       -8.34 kB  Pullay stress =        0.00 kB
 VOLUME and BASIS-vectors are now :
 -----------------------------------------------------------------------------
  energy-cutoff  :      600.00
  volume of cell :      234.14
      direct lattice vectors                 reciprocal lattice vectors
     4.914696572 -0.003318214  0.002292230     0.203484691 -0.008870824 -0.041421733
     0.228295188  5.236738380  0.000009504     0.000144421  0.190952320 -0.033226321
     1.920927633  1.581604630  9.097862469    -0.000051269  0.000002036  0.109926399
  length of vectors
     4.914698227  5.241712273  9.431995424     0.207847230  0.193821562  0.109926411

VASP's OUTCAR for polymorph F3, relaxed in r2SCAN+rVV10
  FREE ENERGIE OF THE ION-ELECTRON SYSTEM (eV)
  ---------------------------------------------------
  free  energy   TOTEN  =      -252.80739762 eV
  energy  without entropy=     -252.80739762  energy(sigma->0) =     -252.80739762
  in kB      -8.98744    -9.10169    -9.11110    -0.04285    -0.02579    -0.00210
  external pressure =       -9.07 kB  Pullay stress =        0.00 kB
 VOLUME and BASIS-vectors are now :
 -----------------------------------------------------------------------------
  energy-cutoff  :      600.00
  volume of cell :      233.83
      direct lattice vectors                 reciprocal lattice vectors
     4.912451680 -0.021314129  0.004377915     0.203558273 -0.009855907 -0.041172333
     0.254433168  5.233693398  0.005080656     0.000858439  0.191060024 -0.033066981
     1.915602264  1.565657563  9.096052659    -0.000098452 -0.000101974  0.109976084
  length of vectors
     4.912499870  5.239876777  9.426504634     0.207914094  0.193902282  0.109976175

VASP's OUTCAR for polymorph F1, relaxed in r2SCAN+D3(BJ)
  FREE ENERGIE OF THE ION-ELECTRON SYSTEM (eV)
  ---------------------------------------------------
  free  energy   TOTEN  =      -519.37834717 eV
  energy  without entropy=     -519.37834717  energy(sigma->0) =     -519.37834717
 Edisp (eV)   -4.31709
  in kB      -8.44892    -8.29290    -8.60492     0.08578    -0.09629    -0.05149
  external pressure =       -8.45 kB  Pullay stress =        0.00 kB
 VOLUME and BASIS-vectors are now :
 -----------------------------------------------------------------------------
  energy-cutoff  :      600.00
  volume of cell :      463.33
      direct lattice vectors                 reciprocal lattice vectors
     5.285683920 -0.001196793 -0.000821293     0.189198263  0.022326840  0.018869015
    -1.124987659  9.531001281  0.002574316     0.000029237  0.104914693  0.035279081
    -0.552273544 -3.092350223  9.196643201     0.000016888 -0.000027374  0.108727136
  length of vectors
     5.285684119  9.597165690  9.718327126     0.191443230  0.110687430  0.108727141

VASP's OUTCAR for polymorph F1, relaxed in r2SCAN+D4
  FREE ENERGIE OF THE ION-ELECTRON SYSTEM (eV)
  ---------------------------------------------------
  free  energy   TOTEN  =      -519.03336570 eV
  energy  without entropy=     -519.03336570  energy(sigma->0) =     -519.03336570
  Edisp (eV):   -3.96436
  in kB      -8.25698    -8.33668    -8.44987     0.17743    -0.01750    -0.01752
  external pressure =       -8.35 kB  Pullay stress =        0.00 kB
 VOLUME and BASIS-vectors are now :
 -----------------------------------------------------------------------------
  energy-cutoff  :      600.00
  volume of cell :      464.25
      direct lattice vectors                 reciprocal lattice vectors
     5.288926306 -0.002310243 -0.000500326     0.189085838  0.022351816  0.018839523
    -1.127683277  9.536600985  0.003640610     0.000049133  0.104851521  0.035237947
    -0.551401698 -3.092880246  9.203722604     0.000010260 -0.000040260  0.108638774
  length of vectors
     5.288926834  9.603043328  9.725145851     0.191332134  0.110614451  0.108638782

VASP's OUTCAR for polymorph F1, relaxed in r2SCAN+rVV10
  FREE ENERGIE OF THE ION-ELECTRON SYSTEM (eV)
  ---------------------------------------------------
  free  energy   TOTEN  =      -505.12872520 eV
  energy  without entropy=     -505.12872520  energy(sigma->0) =     -505.12872520
  in kB      -8.21812    -7.89072    -8.10822     0.04473    -0.02569    -0.19134
  external pressure =       -8.07 kB  Pullay stress =        0.00 kB
 VOLUME and BASIS-vectors are now :
 -----------------------------------------------------------------------------
  energy-cutoff  :      600.00
  volume of cell :      463.51
      direct lattice vectors                 reciprocal lattice vectors
     5.286740373 -0.047163738  0.029552910     0.189219801  0.020263406  0.020293738
    -1.039017471  9.537274621  0.164829928     0.000722571  0.104288027  0.037172911
    -0.631832956 -3.253473854  9.139852195    -0.000624857 -0.001946271  0.108674958
  length of vectors
     5.287033343  9.595120292  9.722201559     0.191380705  0.110717388  0.108694181

VASP's OUTCAR for polymorph S10, relaxed in r2SCAN+D3(BJ)
  FREE ENERGIE OF THE ION-ELECTRON SYSTEM (eV)
  ---------------------------------------------------
  free  energy   TOTEN  =      -259.70984764 eV
  energy  without entropy=     -259.70984764  energy(sigma->0) =     -259.70984764
 Edisp (eV)   -2.08616
  in kB      -8.06170    -8.09701    -8.20073    -0.03681     0.06085    -0.02050
  external pressure =       -8.12 kB  Pullay stress =        0.00 kB
 VOLUME and BASIS-vectors are now :
 -----------------------------------------------------------------------------
  energy-cutoff  :      600.00
  volume of cell :      239.56
      direct lattice vectors                 reciprocal lattice vectors
     4.650114648 -0.000777753  0.001480004     0.215051150 -0.000183685 -0.008542823
     0.004425254  5.162811080  0.000389372     0.000047746  0.193696525 -0.048228102
     0.398518299  2.484454499  9.978606152    -0.000031898 -0.000007531  0.100217546
  length of vectors
     4.650114948  5.162812992 10.290962624     0.215220841  0.199610360  0.100217551

VASP's OUTCAR for polymorph S10, relaxed in r2SCAN+D4
  FREE ENERGIE OF THE ION-ELECTRON SYSTEM (eV)
  ---------------------------------------------------
  free  energy   TOTEN  =      -259.61595868 eV
  energy  without entropy=     -259.61595868  energy(sigma->0) =     -259.61595868
  Edisp (eV):   -1.98938
  in kB      -7.87756    -7.84747    -8.08602    -0.01135     0.04161    -0.05337
  external pressure =       -7.94 kB  Pullay stress =        0.00 kB
 VOLUME and BASIS-vectors are now :
 -----------------------------------------------------------------------------
  energy-cutoff  :      600.00
  volume of cell :      239.91
      direct lattice vectors                 reciprocal lattice vectors
     4.654214672 -0.000387594  0.002252190     0.214863153 -0.000200847 -0.008577599
     0.004863598  5.165410643  0.000880144     0.000039467  0.193603633 -0.048241533
     0.400735460  2.486685331  9.979930080    -0.000048492 -0.000017029  0.100207293
  length of vectors
     4.654215234  5.165413007 10.292871186     0.215034393  0.199523467  0.100207306

VASP's OUTCAR for polymorph S10, relaxed in r2SCAN+rVV10
  FREE ENERGIE OF THE ION-ELECTRON SYSTEM (eV)
  ---------------------------------------------------
  free  energy   TOTEN  =      -252.58074748 eV
  energy  without entropy=     -252.58074748  energy(sigma->0) =     -252.58074748
  in kB      -8.07871    -8.17377    -8.22383    -0.02804     0.08656    -0.03472
  external pressure =       -8.16 kB  Pullay stress =        0.00 kB
 VOLUME and BASIS-vectors are now :
 -----------------------------------------------------------------------------
  energy-cutoff  :      600.00
  volume of cell :      239.58
      direct lattice vectors                 reciprocal lattice vectors
     4.643364434 -0.154509730 -0.032263301     0.215063503 -0.006863117 -0.009960572
     0.166768658  5.161421439  0.044416320     0.006105281  0.193980670 -0.050300365
     0.545620618  2.577185405 10.005003393     0.000666415 -0.000883291  0.100141175
  length of vectors
     4.646046431  5.164305943 10.345998229     0.215403402  0.200489155  0.100147288

VASP's OUTCAR for polymorph F2, relaxed in r2SCAN+D3(BJ)
  FREE ENERGIE OF THE ION-ELECTRON SYSTEM (eV)
  ---------------------------------------------------
  free  energy   TOTEN  =      -519.19861785 eV
  energy  without entropy=     -519.19861785  energy(sigma->0) =     -519.19861785
 Edisp (eV)   -4.23020
  in kB      -7.99085    -8.00496    -7.97128     0.01700    -0.00311    -0.01098
  external pressure =       -7.99 kB  Pullay stress =        0.00 kB
 VOLUME and BASIS-vectors are now :
 -----------------------------------------------------------------------------
  energy-cutoff  :      600.00
  volume of cell :      472.66
      direct lattice vectors                 reciprocal lattice vectors
     5.244710295  0.000374273  0.000481971     0.190664107  0.028745382  0.023316933
    -1.457153619  9.666100182 -0.001237069    -0.000010707  0.103457354  0.036170571
    -0.648757785 -3.259775533  9.323623871    -0.000009858  0.000012241  0.107258028
  length of vectors
     5.244710330  9.775315388  9.898332449     0.194223526  0.109598058  0.107258029

VASP's OUTCAR for polymorph F2, relaxed in r2SCAN+D4
  FREE ENERGIE OF THE ION-ELECTRON SYSTEM (eV)
  ---------------------------------------------------
  free  energy   TOTEN  =      -518.93792419 eV
  energy  without entropy=     -518.93792419  energy(sigma->0) =     -518.93792419
  Edisp (eV):   -3.96026
  in kB      -8.39057    -8.39445    -8.48479     0.06293    -0.01071     0.02189
  external pressure =       -8.42 kB  Pullay stress =        0.00 kB
 VOLUME and BASIS-vectors are now :
 -----------------------------------------------------------------------------
  energy-cutoff  :      600.00
  volume of cell :      473.83
      direct lattice vectors                 reciprocal lattice vectors
     5.248053226 -0.001117606  0.000024386     0.190552869  0.028781264  0.023313321
    -1.460831631  9.673937192 -0.002680245     0.000021848  0.103383843  0.036148712
    -0.649058255 -3.263607751  9.334177347    -0.000000492  0.000029611  0.107143488
  length of vectors
     5.248053345  9.783613701  9.909554930     0.194119210  0.109521454  0.107143492

VASP's OUTCAR for polymorph F2, relaxed in r2SCAN+rVV10
  FREE ENERGIE OF THE ION-ELECTRON SYSTEM (eV)
  ---------------------------------------------------
  free  energy   TOTEN  =      -504.93265096 eV
  energy  without entropy=     -504.93265096  energy(sigma->0) =     -504.93265096
  in kB      -8.02652    -7.97926    -7.93427    -0.03671     0.00401    -0.05264
  external pressure =       -7.98 kB  Pullay stress =        0.00 kB
 VOLUME and BASIS-vectors are now :
 -----------------------------------------------------------------------------
  energy-cutoff  :      600.00
  volume of cell :      472.76
      direct lattice vectors                 reciprocal lattice vectors
     5.246036541 -0.001362874  0.000884844     0.190623613  0.028702980  0.023369138
    -1.455701267  9.666234351  0.001767261     0.000020773  0.103449416  0.036180023
    -0.651966059 -3.260319789  9.322595527    -0.000018097 -0.000022335  0.107257188
  length of vectors
     5.246036793  9.775231753  9.897753898     0.194183778  0.109593687  0.107257192

VASP's OUTCAR for polymorph S119, relaxed in r2SCAN+D3(BJ)
  FREE ENERGIE OF THE ION-ELECTRON SYSTEM (eV)
  ---------------------------------------------------
  free  energy   TOTEN  =      -259.51267660 eV
  energy  without entropy=     -259.51267660  energy(sigma->0) =     -259.51267660
 Edisp (eV)   -2.17953
  in kB      -7.36233    -7.30774    -7.28454     0.04276    -0.06828    -0.02288
  external pressure =       -7.32 kB  Pullay stress =        0.00 kB
 VOLUME and BASIS-vectors are now :
 -----------------------------------------------------------------------------
  energy-cutoff  :      600.00
  volume of cell :      241.50
      direct lattice vectors                 reciprocal lattice vectors
     6.351927474 -0.003665699  0.001161907     0.157440050  0.037799854  0.078131465
    -1.538499412  6.420004398 -0.005808249     0.000077503  0.155843206  0.067977448
    -2.320062264 -2.583204448  5.924827776    -0.000030799  0.000145364  0.168832595
  length of vectors
     6.351928638  6.601777839  6.867256971     0.179779655  0.170023658  0.168832660

VASP's OUTCAR for polymorph S119, relaxed in r2SCAN+D4
  FREE ENERGIE OF THE ION-ELECTRON SYSTEM (eV)
  ---------------------------------------------------
  free  energy   TOTEN  =      -259.31364882 eV
  energy  without entropy=     -259.31364882  energy(sigma->0) =     -259.31364882
  Edisp (eV):   -1.97445
  in kB      -7.60084    -7.68144    -7.51214     0.03670     0.21621     0.08504
  external pressure =       -7.60 kB  Pullay stress =        0.00 kB
 VOLUME and BASIS-vectors are now :
 -----------------------------------------------------------------------------
  energy-cutoff  :      600.00
  volume of cell :      242.28
      direct lattice vectors                 reciprocal lattice vectors
     6.359354910 -0.006119067  0.001563231     0.157265908  0.037887194  0.078113733
    -1.542772768  6.429786350 -0.012558654     0.000133069  0.155691100  0.068097641
    -2.321407747 -2.592143397  5.930933237    -0.000041169  0.000319687  0.168731136
  length of vectors
     6.359358046  6.612295973  6.876344260     0.179637860  0.169932413  0.168731444

VASP's OUTCAR for polymorph S119, relaxed in r2SCAN+rVV10
  FREE ENERGIE OF THE ION-ELECTRON SYSTEM (eV)
  ---------------------------------------------------
  free  energy   TOTEN  =      -252.25697333 eV
  energy  without entropy=     -252.25697333  energy(sigma->0) =     -252.25697333
  in kB      -7.13827    -7.23700    -7.25048    -0.01264    -0.15429     0.08979
  external pressure =       -7.21 kB  Pullay stress =        0.00 kB
 VOLUME and BASIS-vectors are now :
 -----------------------------------------------------------------------------
  energy-cutoff  :      600.00
  volume of cell :      241.37
      direct lattice vectors                 reciprocal lattice vectors
     6.343471178 -0.264618678  0.133837214     0.158217366  0.049092997  0.069813320
    -2.052243789  6.551452413  0.043976899     0.004944803  0.153719934  0.069561732
    -1.766065565 -2.573210995  5.811912116    -0.003680859 -0.002293668  0.169926394
  length of vectors
     6.350398573  6.865505609  6.596872353     0.179768621  0.168799004  0.169981732

VASP's OUTCAR for polymorph S65, relaxed in r2SCAN+D3(BJ)
  FREE ENERGIE OF THE ION-ELECTRON SYSTEM (eV)
  ---------------------------------------------------
  free  energy   TOTEN  =      -519.38746350 eV
  energy  without entropy=     -519.38746350  energy(sigma->0) =     -519.38746350
 Edisp (eV)   -4.17798
  in kB      -7.96532    -8.20088    -8.21339    -0.27564     0.01126     0.06361
  external pressure =       -8.13 kB  Pullay stress =        0.00 kB
 VOLUME and BASIS-vectors are now :
 -----------------------------------------------------------------------------
  energy-cutoff  :      600.00
  volume of cell :      478.56
      direct lattice vectors                 reciprocal lattice vectors
     4.654533294  0.000425083  0.001500907     0.214841795  0.006301103  0.006018811
    -0.301445430 10.280720962 -0.002792463    -0.000016815  0.097275631  0.024595966
    -0.206023054 -2.528900097 10.001513388    -0.000032246  0.000026214  0.099990832
  length of vectors
     4.654533556 10.285139797 10.318335682     0.215018434  0.100336983  0.099990841

VASP's OUTCAR for polymorph S65, relaxed in r2SCAN+D4
  FREE ENERGIE OF THE ION-ELECTRON SYSTEM (eV)
  ---------------------------------------------------
  free  energy   TOTEN  =      -519.19885520 eV
  energy  without entropy=     -519.19885520  energy(sigma->0) =     -519.19885520
  Edisp (eV):   -3.98373
  in kB      -8.11363    -8.38937    -8.33138    -0.28865    -0.01783     0.05358
  external pressure =       -8.28 kB  Pullay stress =        0.00 kB
 VOLUME and BASIS-vectors are now :
 -----------------------------------------------------------------------------
  energy-cutoff  :      600.00
  volume of cell :      479.29
      direct lattice vectors                 reciprocal lattice vectors
     4.658657254 -0.000342143  0.000768108     0.214653593  0.006336538  0.006050659
    -0.303409469 10.282236239 -0.004272398     0.000003088  0.097265420  0.024598355
    -0.207366218 -2.530710609 10.006818230    -0.000016475  0.000041041  0.099941902
  length of vectors
     4.658657330 10.286712674 10.323948277     0.214832324  0.100327669  0.099941912

VASP's OUTCAR for polymorph S65, relaxed in r2SCAN+rVV10
  FREE ENERGIE OF THE ION-ELECTRON SYSTEM (eV)
  ---------------------------------------------------
  free  energy   TOTEN  =      -505.12765853 eV
  energy  without entropy=     -505.12765853  energy(sigma->0) =     -505.12765853
  in kB      -9.33786    -8.83933    -8.58928     0.23723     0.06617     0.16643
  external pressure =       -8.92 kB  Pullay stress =        0.00 kB
 VOLUME and BASIS-vectors are now :
 -----------------------------------------------------------------------------
  energy-cutoff  :      600.00
  volume of cell :      478.78
      direct lattice vectors                 reciprocal lattice vectors
     4.653604413 -0.000378584 -0.009890839     0.214902758  0.004338155  0.007155958
    -0.208141576 10.315026171 -0.002512650     0.000059916  0.096953121  0.024479107
    -0.281328592 -2.518462354  9.975430990     0.000213095  0.000028722  0.100259556
  length of vectors
     4.653614940 10.317126254 10.292279720     0.215065624  0.099995689  0.100259787

VASP's OUTCAR for polymorph S111, relaxed in r2SCAN+D3(BJ)
  FREE ENERGIE OF THE ION-ELECTRON SYSTEM (eV)
  ---------------------------------------------------
  free  energy   TOTEN  =      -519.09974885 eV
  energy  without entropy=     -519.09974885  energy(sigma->0) =     -519.09974885
 Edisp (eV)   -4.17254
  in kB      -7.87050    -7.58173    -7.73580     0.00368    -0.02929     0.02493
  external pressure =       -7.73 kB  Pullay stress =        0.00 kB
 VOLUME and BASIS-vectors are now :
 -----------------------------------------------------------------------------
  energy-cutoff  :      600.00
  volume of cell :      491.53
      direct lattice vectors                 reciprocal lattice vectors
     5.243304326 -0.001445597 -0.002566816     0.190744926  0.012266094  0.045178851
    -0.618332715  9.585523617  0.008120830     0.000042980  0.104302139  0.029055533
    -2.141053548 -2.723227820  9.778878023     0.000050032 -0.000083398  0.102248950
  length of vectors
     5.243305154  9.605449719 10.374320963     0.196405735  0.108273552  0.102248996

VASP's OUTCAR for polymorph S111, relaxed in r2SCAN+D4
  FREE ENERGIE OF THE ION-ELECTRON SYSTEM (eV)
  ---------------------------------------------------
  free  energy   TOTEN  =      -518.83375671 eV
  energy  without entropy=     -518.83375671  energy(sigma->0) =     -518.83375671
  Edisp (eV):   -3.90211
  in kB      -7.97986    -8.00715    -7.98179    -0.00515    -0.05143     0.01553
  external pressure =       -7.99 kB  Pullay stress =        0.00 kB
 VOLUME and BASIS-vectors are now :
 -----------------------------------------------------------------------------
  energy-cutoff  :      600.00
  volume of cell :      491.37
      direct lattice vectors                 reciprocal lattice vectors
     5.242021359 -0.001525143 -0.002286714     0.190789413  0.012269270  0.045245751
    -0.618327620  9.599926986  0.004116852     0.000043018  0.104157731  0.029145076
    -2.139967365 -2.731340480  9.764334938     0.000044663 -0.000041042  0.102411837
  length of vectors
     5.242022079  9.619820379 10.362524688     0.196464534  0.108158542  0.102411855

VASP's OUTCAR for polymorph S111, relaxed in r2SCAN+rVV10
  FREE ENERGIE OF THE ION-ELECTRON SYSTEM (eV)
  ---------------------------------------------------
  free  energy   TOTEN  =      -504.70468521 eV
  energy  without entropy=     -504.70468521  energy(sigma->0) =     -504.70468521
  in kB      -7.47281    -7.25162    -7.41402     0.14944    -0.08542     0.12018
  external pressure =       -7.38 kB  Pullay stress =        0.00 kB
 VOLUME and BASIS-vectors are now :
 -----------------------------------------------------------------------------
  energy-cutoff  :      600.00
  volume of cell :      490.44
      direct lattice vectors                 reciprocal lattice vectors
     5.239896799  0.032729934 -0.002576844     0.190781642  0.013445279  0.045085572
    -0.675178123  9.584200541 -0.001123562    -0.000637119  0.104296922  0.029180259
    -2.113776739 -2.744402095  9.762969063     0.000050282  0.000015552  0.102443115
  length of vectors
     5.239999652  9.607953308 10.359312713     0.196497123  0.108303931  0.102443129

VASP's OUTCAR for Mn3V2O8, relaxed in r2SCAN+D3(BJ)
  FREE ENERGIE OF THE ION-ELECTRON SYSTEM (eV)
  ---------------------------------------------------
  free  energy   TOTEN  =      -323.30266634 eV
  energy  without entropy=     -323.30266634  energy(sigma->0) =     -323.30266634
 Edisp (eV)   -2.13919
  in kB     -14.01578   -14.10331   -14.55860     0.00000    -0.00000     0.00000
  external pressure =      -14.23 kB  Pullay stress =        0.00 kB
 VOLUME and BASIS-vectors are now :
 -----------------------------------------------------------------------------
  energy-cutoff  :      600.00
  volume of cell :      301.00
      direct lattice vectors                 reciprocal lattice vectors
    -6.142959322  0.000000000  0.000000000    -0.162787990 -0.085506350 -0.000000000
    -3.071479661  5.847518953  0.000000000     0.000000000  0.171012699  0.000000000
     0.000000000  0.000000000 -8.379570388     0.000000000  0.000000000 -0.119337860
  length of vectors
     6.142959322  6.605109024  8.379570388     0.183878399  0.171012699  0.119337860

VASP's OUTCAR for Mn3V2O8, relaxed in r2SCAN+D4
  FREE ENERGIE OF THE ION-ELECTRON SYSTEM (eV)
  ---------------------------------------------------
  free  energy   TOTEN  =      -323.51837033 eV
  energy  without entropy=     -323.51837033  energy(sigma->0) =     -323.51837033
  Edisp (eV):   -2.35319
  in kB     -13.95870   -13.99745   -15.08717     0.00000     0.00000     0.00000
  external pressure =      -14.35 kB  Pullay stress =        0.00 kB
 VOLUME and BASIS-vectors are now :
 -----------------------------------------------------------------------------
  energy-cutoff  :      600.00
  volume of cell :      301.58
      direct lattice vectors                 reciprocal lattice vectors
    -6.150669643  0.000000000  0.000000000    -0.162583923 -0.085478608 -0.000000000
    -3.075334822  5.849416746  0.000000000     0.000000000  0.170957216  0.000000000
     0.000000000  0.000000000 -8.382375044     0.000000000  0.000000000 -0.119297931
  length of vectors
     6.150669643  6.608582339  8.382375044     0.183684851  0.170957216  0.119297931

VASP's OUTCAR for Mn3V2O8, relaxed in r2SCAN+rVV10
  FREE ENERGIE OF THE ION-ELECTRON SYSTEM (eV)
  ---------------------------------------------------
  free  energy   TOTEN  =      -314.35452482 eV
  energy  without entropy=     -314.35452482  energy(sigma->0) =     -314.35452482
  in kB     -13.25659   -13.29187   -13.07522     0.00000     0.00000     0.00000
  external pressure =      -13.21 kB  Pullay stress =        0.00 kB
 VOLUME and BASIS-vectors are now :
 -----------------------------------------------------------------------------
  energy-cutoff  :      600.00
  volume of cell :      299.71
      direct lattice vectors                 reciprocal lattice vectors
    -6.132978818  0.000000000  0.000000000    -0.163052903 -0.085602410 -0.000000000
    -3.066489409  5.840957031  0.000000000     0.000000000  0.171204820  0.000000000
     0.000000000  0.000000000 -8.366592456     0.000000000  0.000000000 -0.119522972
  length of vectors
     6.132978818  6.596979334  8.366592456     0.184157600  0.171204820  0.119522972

VASP's OUTCAR for MnSb2O6, relaxed in r2SCAN+D3(BJ)
  FREE ENERGIE OF THE ION-ELECTRON SYSTEM (eV)
  ---------------------------------------------------
  free  energy   TOTEN  =      -360.42371272 eV
  energy  without entropy=     -360.42371272  energy(sigma->0) =     -360.42371272
 Edisp (eV)   -3.11865
  in kB      -4.53054    -4.53054    -4.68503    -0.00000    -0.00000     0.00000
  external pressure =       -4.58 kB  Pullay stress =        0.00 kB
 VOLUME and BASIS-vectors are now :
 -----------------------------------------------------------------------------
  energy-cutoff  :      600.00
  volume of cell :      316.98
      direct lattice vectors                 reciprocal lattice vectors
     0.000000000  0.000000000  4.704222632     0.000000000 -0.000000000  0.212574973
     8.820715574  0.000000000  0.000000000     0.113369487  0.065453904 -0.000000000
    -4.410357787  7.638963767  0.000000000    -0.000000000  0.130907808  0.000000000
  length of vectors
     4.704222632  8.820715574  8.820715574     0.212574973  0.130907808  0.130907808

VASP's OUTCAR for MnSb2O6, relaxed in r2SCAN+D4
  FREE ENERGIE OF THE ION-ELECTRON SYSTEM (eV)
  ---------------------------------------------------
  free  energy   TOTEN  =      -360.21870064 eV
  energy  without entropy=     -360.21870064  energy(sigma->0) =     -360.21870064
  Edisp (eV):   -2.90863
  in kB      -4.23812    -4.23812    -4.34645    -0.00000     0.00000     0.00000
  external pressure =       -4.27 kB  Pullay stress =        0.00 kB
 VOLUME and BASIS-vectors are now :
 -----------------------------------------------------------------------------
  energy-cutoff  :      600.00
  volume of cell :      317.53
      direct lattice vectors                 reciprocal lattice vectors
     0.000000000  0.000000000  4.708975004     0.000000000 -0.000000000  0.212360439
     8.823964606  0.000000000  0.000000000     0.113327744  0.065429803 -0.000000000
    -4.411982303  7.641777511  0.000000000    -0.000000000  0.130859607  0.000000000
  length of vectors
     4.708975004  8.823964606  8.823964606     0.212360439  0.130859607  0.130859607

VASP's OUTCAR for MnSb2O6, relaxed in r2SCAN+rVV10
  FREE ENERGIE OF THE ION-ELECTRON SYSTEM (eV)
  ---------------------------------------------------
  free  energy   TOTEN  =      -350.71903194 eV
  energy  without entropy=     -350.71903168  energy(sigma->0) =     -350.71903181
  in kB      -8.74127    -8.74127    -8.97969     0.00000     0.00000    -0.00000
  external pressure =       -8.82 kB  Pullay stress =        0.00 kB
 VOLUME and BASIS-vectors are now :
 -----------------------------------------------------------------------------
  energy-cutoff  :      600.00
  volume of cell :      317.55
      direct lattice vectors                 reciprocal lattice vectors
     0.000000000  0.000000000  4.705662040     0.000000000 -0.000000000  0.212509949
     8.827396396  0.000000000  0.000000000     0.113283686  0.065404367 -0.000000000
    -4.413698198  7.644749528  0.000000000    -0.000000000  0.130808733  0.000000000
  length of vectors
     4.705662040  8.827396396  8.827396396     0.212509949  0.130808733  0.130808733
